# A search for the easiest hydrolysis for S42: TbPrHf2F14

Its self-consistent runs, the preliminary ones and those for corrections included. Energies and band edges depend on the cutoff and k-points, and different programs and functionals share no zero
| Program | Functional | Cutoff (eV) | Cell | Å³/atom | k-points | Energy (eV) | Pressure (GPa) | Largest force (eV/Å) |
| --- | --- | --- | --- | --- | --- | --- | --- | --- |
| VASP | r2scan+rvv10 (spin) | 500 | Hf4F16 | 11.810 | 11 | −317.80547 |  | 0.0531 |
| VASP | r2scan+rvv10 | 600 | Hf4F16 | 11.557 | 6 | −317.78260 | 0.009 | 0.0222 |
| VASP | r2scan+rvv10 | 600 | Hf4F16 | 11.557 | 32 | −317.78367 | 0.046 | 0.0213 |
| VASP | r2scan+rvv10 (spin) | 500 | Hf6F24 | 12.062 | 8 | −476.41559 |  | 0.1046 |
| VASP | r2scan+rvv10 | 600 | Hf6F24 | 11.857 | 6 | −476.40001 | 0.163 | 0.0254 |
| VASP | r2scan+rvv10 | 600 | Hf6F24 | 11.857 | 21 | −476.40093 | 0.190 | 0.0243 |
| VASP | r2scan+rvv10 | 600 | O1H2 | 650.000 | 1 | −15.06426 | −0.002 | 0.0012 |
| VASP | r2scan+rvv10 | 600 | F1H1 | 975.000 | 1 | −9.02222 | 0.001 | 0.0003 |
| VASP | r2scan+rvv10 | 600 | F1H1 | 975.000 | 1 | −9.02222 | 0.001 | 0.0004 |
| VASP | r2scan+rvv10 (spin, 4f in the core) | 500 | Tb2H6O6 | 8.641 | 9 | −147.19732 |  | 0.1177 |
| VASP | r2scan+rvv10 (4f in the core) | 600 | Tb2H6O6 | 8.539 | 9 | −147.23865 | 0.054 | 0.0215 |
| VASP | r2scan+rvv10 (4f in the core) | 600 | Tb2H6O6 | 8.539 | 25 | −147.23858 | 0.064 | 0.0216 |
